# A search under pressure: Ba12Zr2Ti2Si3Ge3Pb2O36

DFT here is VASP in r²SCAN+rVV10.

BaGeO3 at 15 GPa, as DFT relaxed it:
R-3m; a 5.463, b 5.463, c 26.970, α 90.0, β 90.0, γ 120.0
Ba 6c 0.000 0.000 0.214
Ba 6c 0.333 0.667 0.038
Ge 6c 0.000 0.000 0.092
Ge 3a 0.000 0.000 0.000
Ge 3b 0.333 0.667 0.167
O 18h 0.005 0.502 0.206
O 18h 0.304 0.152 0.044
Ba has 12 O at 2.65–2.87 Å; Ge has 6 O at 1.85–1.94 Å.

VASP's OSZICAR for BaGeO3 at 15 GPa, and the stress from its OUTCAR, to which the script adds a correction for the finite basis (the Pulay stress):
       N       E                     dE             d eps       ncg     rms          rms(c)
DAV:   1    -0.281153254586E+03   -0.28115E+03   -0.81191E+00  8016   0.472E+01    0.403E+00
DAV:   2    -0.281091782599E+03    0.61472E-01   -0.17397E+00  9520   0.261E+01    0.604E+00
DAV:   3    -0.281120804958E+03   -0.29022E-01   -0.33948E-01  9504   0.438E+00    0.452E+00
DAV:   4    -0.281120026938E+03    0.77802E-03   -0.15445E-02  9760   0.130E+00    0.383E+00
DAV:   5    -0.281118534518E+03    0.14924E-02   -0.25335E-02  8888   0.294E+00    0.127E+00
DAV:   6    -0.281119325136E+03   -0.79062E-03   -0.86669E-03  9024   0.560E-01    0.559E-01
DAV:   7    -0.281119226604E+03    0.98531E-04   -0.10602E-03 10432   0.263E-01    0.207E-01
DAV:   8    -0.281119197426E+03    0.29178E-04   -0.14091E-04  9152   0.955E-02    0.161E-01
DAV:   9    -0.281119096450E+03    0.10098E-03   -0.17980E-05  6224   0.617E-02    0.325E-02
DAV:  10    -0.281119091894E+03    0.45565E-05   -0.96937E-06  4496   0.378E-02
   1 F= -.28111909E+03 E0= -.28111909E+03  d E =-.359811E-21
  in kB     146.85820   146.85820   146.79643    -0.00000    -0.00000     0.00000
  external pressure =      146.84 kB  Pullay stress =        0.00 kB

ZrGeO4 at 15 GPa, as DFT relaxed it:
I41/a (origin choice 1); a 4.792, b 4.792, c 10.303, α 90.0, β 90.0, γ 90.0
Zr 4b 0.500 0.000 0.250
Ge 4a 0.000 0.500 0.250
O 16f 0.765 0.175 0.665
Zr has 8 O at 2.11–2.21 Å; Ge has 4 O at 1.75 Å.

VASP's OSZICAR for ZrGeO4 at 15 GPa, and the stress from its OUTCAR, to which the script adds a correction for the finite basis (the Pulay stress):
       N       E                     dE             d eps       ncg     rms          rms(c)
DAV:   1    -0.155834841605E+03   -0.15583E+03   -0.38869E+00  4560   0.185E+01    0.332E+00
DAV:   2    -0.155812379332E+03    0.22462E-01   -0.19287E-01  4864   0.402E+00    0.242E+00
DAV:   3    -0.155808542376E+03    0.38370E-02   -0.74528E-02  4280   0.166E+00    0.631E-01
DAV:   4    -0.155807680004E+03    0.86237E-03   -0.63667E-03  4960   0.932E-01    0.206E-01
DAV:   5    -0.155807635479E+03    0.44526E-04   -0.62148E-04  5008   0.234E-01    0.605E-02
DAV:   6    -0.155807551033E+03    0.84445E-04   -0.35238E-04  4576   0.112E-01    0.553E-02
DAV:   7    -0.155807549446E+03    0.15875E-05   -0.31644E-05  4376   0.526E-02
   1 F= -.15580755E+03 E0= -.15580755E+03  d E =-.100184E-10
  in kB     142.93647   142.93647   143.22900     0.00013     0.00000     0.00000
  external pressure =      143.03 kB  Pullay stress =        0.00 kB

BaPbO3 at 15 GPa, as DFT relaxed it:
I4/mcm; a 5.791, b 5.791, c 8.460, α 90.0, β 90.0, γ 90.0
Ba 4b 0.000 0.500 0.250
Pb 4c 0.500 0.500 0.500
O 8h 0.803 0.697 0.500
O 4a 0.500 0.500 0.250
Ba has 8 O at 2.66–2.90 Å; Pb has 6 O at 2.09–2.11 Å.

VASP's OSZICAR for BaPbO3 at 15 GPa, and the stress from its OUTCAR, to which the script adds a correction for the finite basis (the Pulay stress):
       N       E                     dE             d eps       ncg     rms          rms(c)
DAV:   1    -0.219635187509E+03   -0.21964E+03   -0.33138E+00  8824   0.244E+01    0.171E+00
DAV:   2    -0.219611268189E+03    0.23919E-01   -0.21311E-01 10752   0.807E+00    0.739E-01
DAV:   3    -0.219611542774E+03   -0.27458E-03   -0.19985E-02  9608   0.163E+00    0.360E-01
DAV:   4    -0.219611779263E+03   -0.23649E-03   -0.50938E-03 10192   0.599E-01    0.110E-01
DAV:   5    -0.219611772868E+03    0.63956E-05   -0.53768E-04  9872   0.274E-01    0.586E-02
DAV:   6    -0.219611773590E+03   -0.72228E-06   -0.95079E-05 10392   0.141E-01    0.191E-02
DAV:   7    -0.219611774713E+03   -0.11230E-05   -0.10241E-05  6808   0.336E-02
   1 F= -.21961177E+03 E0= -.21961177E+03  d E =-.118721E-10
  in kB     148.56295   148.56295   148.33908     0.00000     0.00000    -0.00000
  external pressure =      148.49 kB  Pullay stress =        0.00 kB

Ba2ZrPbO6 at 15 GPa, as DFT relaxed it:
I4/m; a 5.782, b 5.782, c 8.302, α 90.0, β 90.0, γ 90.0
Ba 4d 0.000 0.500 0.250
Zr 2a 0.000 0.000 0.000
Pb 2b 0.500 0.500 0.000
O 4e 0.000 0.000 0.246
O 8h 0.284 0.208 0.000
Ba has 12 O at 2.70–3.14 Å; Zr has 6 O at 2.04 Å; Pb has 6 O at 2.10–2.11 Å.

VASP's OSZICAR for Ba2ZrPbO6 at 15 GPa, and the stress from its OUTCAR, to which the script adds a correction for the finite basis (the Pulay stress):
       N       E                     dE             d eps       ncg     rms          rms(c)
DAV:   1    -0.197035290998E+03   -0.19704E+03   -0.31037E+00 10504   0.170E+01    0.136E+00
DAV:   2    -0.197032274821E+03    0.30162E-02   -0.15565E-01 11800   0.310E+00    0.815E-01
DAV:   3    -0.197027422747E+03    0.48521E-02   -0.50521E-02 11480   0.162E+00    0.313E-01
DAV:   4    -0.197026652663E+03    0.77008E-03   -0.46061E-03 11504   0.721E-01    0.178E-01
DAV:   5    -0.197026390663E+03    0.26200E-03   -0.20511E-03 12552   0.374E-01    0.461E-02
DAV:   6    -0.197026374502E+03    0.16161E-04   -0.18363E-04 11504   0.126E-01    0.252E-02
DAV:   7    -0.197026356275E+03    0.18228E-04   -0.31349E-05  8576   0.474E-02    0.585E-03
DAV:   8    -0.197026356718E+03   -0.44379E-06   -0.25674E-06  6680   0.254E-02
   1 F= -.19702636E+03 E0= -.19702636E+03  d E =-.111492E-41
  in kB     146.18798   146.18798   146.72825     0.00060    -0.00000    -0.00000
  external pressure =      146.37 kB  Pullay stress =        0.00 kB

BaTiO3 at 15 GPa, as DFT relaxed it:
R3m; a 5.505, b 5.505, c 6.742, α 90.0, β 90.0, γ 120.0
Ba 3a 0.000 0.000 0.005
Ti 3a 0.000 0.000 0.503
O 9b 0.667 0.834 0.340
Ba has 12 O at 2.74–2.76 Å; Ti has 6 O at 1.93–1.96 Å.

VASP's OSZICAR for BaTiO3 at 15 GPa, and the stress from its OUTCAR, to which the script adds a correction for the finite basis (the Pulay stress):
       N       E                     dE             d eps       ncg     rms          rms(c)
DAV:   1    -0.770890978058E+02   -0.77089E+02   -0.20904E+00  4560   0.149E+01    0.337E+00
DAV:   2    -0.768564687816E+02    0.23263E+00   -0.11438E+00  5120   0.126E+01    0.174E+00
DAV:   3    -0.768146604936E+02    0.41808E-01   -0.14453E-01  5408   0.437E+00    0.406E-01
DAV:   4    -0.768142326119E+02    0.42788E-03   -0.87621E-03  4928   0.903E-01    0.124E-01
DAV:   5    -0.768139416016E+02    0.29101E-03   -0.56267E-04  5040   0.316E-01    0.593E-02
DAV:   6    -0.768139373151E+02    0.42865E-05   -0.13423E-04  5184   0.126E-01    0.181E-02
DAV:   7    -0.768139363364E+02    0.97869E-06   -0.13593E-05  5168   0.388E-02
   1 F= -.76813936E+02 E0= -.76813936E+02  d E =-.266258E-38
  in kB     143.42624   143.42624   143.37739    -0.00000     0.00000     0.00000
  external pressure =      143.41 kB  Pullay stress =        0.00 kB

Ba2SiO4 at 15 GPa, as DFT relaxed it:
Pnma; a 7.289, b 5.492, c 9.677, α 90.0, β 90.0, γ 90.0
Ba 4c 0.982 0.250 0.813
Ba 4c 0.156 0.250 0.406
Si 4c 0.234 0.250 0.080
O 8d 0.680 0.989 0.849
O 4c 0.307 0.250 0.922
O 4c 0.486 0.750 0.595
Ba has 9 or 10 O at 2.56–3.04 Å; Si has 4 O at 1.61–1.62 Å.

VASP's OSZICAR for Ba2SiO4 at 15 GPa, and the stress from its OUTCAR, to which the script adds a correction for the finite basis (the Pulay stress):
       N       E                     dE             d eps       ncg     rms          rms(c)
DAV:   1    -0.436936978641E+03   -0.43694E+03   -0.74467E+00  4200   0.138E+01    0.431E+00
DAV:   2    -0.436847456064E+03    0.89523E-01   -0.49653E-01  5088   0.558E+00    0.333E+00
DAV:   3    -0.436845619822E+03    0.18362E-02   -0.37451E-01  5200   0.253E+00    0.115E+00
DAV:   4    -0.436832144916E+03    0.13475E-01   -0.23860E-01  4728   0.266E+00    0.104E+00
DAV:   5    -0.436826245582E+03    0.58993E-02   -0.39618E-02  4664   0.110E+00    0.244E-01
DAV:   6    -0.436826182694E+03    0.62887E-04   -0.16707E-03  4824   0.243E-01    0.841E-02
DAV:   7    -0.436826271175E+03   -0.88481E-04   -0.31748E-04  5560   0.100E-01    0.420E-02
DAV:   8    -0.436826232761E+03    0.38415E-04   -0.17689E-04  4224   0.686E-02    0.137E-02
DAV:   9    -0.436826238193E+03   -0.54317E-05   -0.83197E-06  2608   0.228E-02
   1 F= -.43682624E+03 E0= -.43682624E+03  d E =-.274528E-11
  in kB     148.45715   147.97164   148.35033     0.00000     0.00000     0.00000
  external pressure =      148.26 kB  Pullay stress =        0.00 kB
